# A search for hops corrected by DFT for F2-1: K3AgSe2O6

Its self-consistent runs
| Program | Functional | Cutoff (eV) | Cell | Å³/atom | k-points | Energy (eV) | Pressure (GPa) | Largest force (eV/Å) |
| --- | --- | --- | --- | --- | --- | --- | --- | --- |
| VASP | r2scan+rvv10 (charge -1) | 600 | K18Ag5Se12O36 | 17.609 | 1 | −713.97644 | 1.100 | 0.2971 |
| VASP | r2scan+rvv10 (charge -1) | 600 | K18Ag5Se12O36 | 17.609 | 1 | −714.00937 | 0.808 | 0.0568 |
| VASP | r2scan+rvv10 (charge -1) | 600 | K18Ag5Se12O36 | 17.609 | 1 | −713.95918 | 1.174 | 0.2978 |
| VASP | r2scan+rvv10 (charge -1) | 600 | K18Ag5Se12O36 | 17.609 | 1 | −714.00445 | 0.902 | 0.0737 |
| VASP | r2scan+rvv10 (charge -1) | 600 | K18Ag5Se12O36 | 17.609 | 1 | −713.37348 | 1.363 | 0.5992 |
| VASP | r2scan+rvv10 (charge -1) | 600 | K18Ag5Se12O36 | 17.609 | 1 | −713.45475 | 1.034 | 0.1707 |
| VASP | r2scan+rvv10 (charge -1) | 600 | K18Ag5Se12O36 | 17.609 | 1 | −713.45627 | 1.058 | 0.1743 |
| VASP | r2scan+rvv10 (charge -1) | 600 | K18Ag5Se12O36 | 17.609 | 1 | −713.37021 | 1.442 | 0.4322 |
| VASP | r2scan+rvv10 (charge -1) | 600 | K18Ag5Se12O36 | 17.609 | 1 | −713.43275 | 1.101 | 0.2109 |
| VASP | r2scan+rvv10 (charge -1) | 600 | K18Ag5Se12O36 | 17.609 | 1 | −713.44109 | 1.107 | 0.1572 |
| VASP | r2scan+rvv10 (charge -1) | 600 | K18Ag5Se12O36 | 17.609 | 1 | −712.62300 | 1.560 | 0.4065 |
| VASP | r2scan+rvv10 (charge -1) | 600 | K18Ag5Se12O36 | 17.609 | 1 | −712.73344 | 1.172 | 0.1618 |
| VASP | r2scan+rvv10 (charge -1) | 600 | K18Ag5Se12O36 | 17.609 | 1 | −712.74813 | 1.193 | 0.1892 |
